# Thermal expansion and heat capacity: BaEuZnBr6, polymorph S403

The nominal charges in BaEuZnBr6 are Ba +2, Eu +2, Zn +2 and Br -1.

Thermal expansion and heat capacity of polymorph S403, from harmonic phonons in the learned potential
| At 300 K | Value | Error bar | The bar covers |
| --- | --- | --- | --- |
| Volume expansion, first order (10⁻⁶/K) | 79.8 | ±9.6 | supercell, mesh and strain; the two theories |
| Volume expansion, quasi-harmonic over volume (10⁻⁶/K) | 70.3 | ±12.8 | the two theories; the fit's range |
| Grüneisen parameter, αBV/Cv | 1.15 | ±0.14 | supercell, mesh and strain; the two theories |
| Cp (J/(K mol of atoms)) | 25.01 | ±0.17 | supercell, mesh and strain; the expansion's bar |
| Vibrational entropy (J/(K mol of atoms)) | 47.89 | ±0.07 | supercell, mesh and strain |
| Static bulk modulus (GPa) | 17.9 | ±0.1 | supercell, mesh and strain |
| Bulk modulus, quasi-harmonic over volume (GPa) | 17.9 | ±1.3 | the fit's range |
| Cp (J/(g K)) | 0.270 | ±0.002 | supercell, mesh and strain; the expansion's bar |
| Debye temperature of the hot limit, from the mean square frequency (K) | 215 | not calculated | nothing |

Linear expansion of S403 at 300 K, to first order (10⁻⁶/K)
| Run | Along a | Along b | Along c | Least principal value | Middle | Greatest |
| --- | --- | --- | --- | --- | --- | --- |
| Main | 27.6 | 24.8 | 29.5 | 10.9 | 16.4 | 52.6 |
| Repeated with other settings | 26.3 | 27.0 | 27.0 | 10.6 | 16.8 | 52.0 |

Against temperature
| T (K) | Volume expansion, first order (10⁻⁶/K) | Volume expansion, quasi-harmonic over volume (10⁻⁶/K) | Cp, first order (J/(g K)) | Bulk modulus, quasi-harmonic over volume (GPa) |
| --- | --- | --- | --- | --- |
| 100 | 70.7 | 68.3 | 0.223 | 17.8 |
| 200 | 78.2 | 72.2 | 0.259 | 17.8 |
| 300 | 79.8 | 70.3 | 0.270 | 17.9 |
| 400 | 80.4 | 67.4 | 0.275 | 18.0 |
| 600 | 80.9 | 60.9 | 0.283 | 18.4 |

Sources of the error bar on the first-order volume expansion of S403, added in quadrature
| Source | Arithmetic | Change (10⁻⁶/K) |
| --- | --- | --- |
| supercell, mesh and strain | 79.42 − 79.84 | −0.42 |
| the two theories | 70.26 − 79.84 | −9.58 |

Limits and warnings
No bar covers anharmonicity beyond the quasi-harmonic level or the functional's error.
With the force constants interpolated between the supercell's own wave vectors, S403 has imaginary modes down to 0.17i THz, which are left out of any sum that meets them. At q = (−1/7, −1/21, 4/21) in the conventional cell's reciprocal axes, interpolation gives 0.17i THz, and a supercell that holds that wave vector gives 0.27 THz. So that mode is an artefact of the interpolation.
The potential has no spins, so magnetic order, its heat capacity and its coupling to the lattice are left out.
In S403 46% of the rms force at 600 K isn't harmonic, so its values at that temperature and above are rough.
No separate long-range electric term is added to the phonons, so the splitting of longitudinal from transverse optical modes is missing at Γ and rough near it.
Values above room temperature assume that the phase survives.

Wall time and hardware
The relaxation and the phonons at rest, under strain and at each volume, with their tests, in the learned potential, for S403 (18 atoms in the cell): 9 s on one H100 and 20 CPU cores, both shared with up to five other calculations.


The route over volume fits a parabola to the phonons' free energy and entropy. On the same volumes, other polynomials give:
| T (K) | Fit | Volume expansion (10⁻⁶/K) | Bulk modulus (GPa) |
| --- | --- | --- | --- |
| 600 | Parabola, as above | 60.9 | 18.4 |
| 600 | Cubic | 49.7 | 22.8 |
| 600 | Quartic | 49.4 | 23.4 |


The quasi-harmonic bulk modulus rises on warming here, which is suspect. The scan over volume keeps the shape of least static
  energy at each volume, and not that of least free energy. In another structure, where that was tested by freeing all six
  strains, it had left the expansion above 300 K too low. So the quasi-harmonic values are rough, most of all when hot.